# Ordering by a cluster expansion and Monte Carlo: KRbTlP3O9

DFT here is VASP in r²SCAN+rVV10.

## The cells

The lattice of KRbTlP3O9 (F1), in its primitive cell (Å, degrees and fractional coordinates), with the shared sites' fillings K 0.333, Rb 0.333, Tl 0.333
P2_1/c; a 4.184, b 6.310, c 11.927, α 83.4, β 90.0, γ 90.0
K/Rb/Tl 0.860 0.278 0.408
K/Rb/Tl 0.640 0.778 0.908
K/Rb/Tl 0.140 0.722 0.592
K/Rb/Tl 0.360 0.222 0.092
P 0.995 0.321 0.822
P 0.505 0.821 0.322
P 0.005 0.679 0.178
P 0.495 0.179 0.678
O 0.246 0.152 0.783
O 0.254 0.652 0.283
O 0.754 0.848 0.217
O 0.746 0.348 0.717
O 0.147 0.533 0.823
O 0.353 0.033 0.323
O 0.853 0.467 0.177
O 0.647 0.967 0.677
O 0.839 0.214 0.925
O 0.661 0.714 0.425
O 0.161 0.786 0.075
O 0.339 0.286 0.575

The last line of VASP's OSZICAR on the fine mesh, in eV for the primitive cell
F1-1, 60 atoms: 1 F= -.76010584E+03 E0= -.76010584E+03  d E =-.205587E-17
O2, 60 atoms: 1 F= -.76008696E+03 E0= -.76008696E+03  d E =-.479617E-17
O3, 60 atoms: 1 F= -.76007921E+03 E0= -.76007921E+03  d E =-.271016E-17
O4, 60 atoms: 1 F= -.76007481E+03 E0= -.76007481E+03  d E =-.698046E-14
O5, 60 atoms: 1 F= -.76006245E+03 E0= -.76006245E+03  d E =-.655142E-18
O6, 60 atoms: 1 F= -.76006189E+03 E0= -.76006189E+03  d E =-.152407E-38
O7, 60 atoms: 1 F= -.76005904E+03 E0= -.76005904E+03  d E =-.960707E-24
F1-287, 60 atoms: 1 F= -.76005697E+03 E0= -.76005697E+03  d E =-.914559E-86
O9, 60 atoms: 1 F= -.76005431E+03 E0= -.76005431E+03  d E =-.118813E-14
O10, 60 atoms: 1 F= -.76005286E+03 E0= -.76005286E+03  d E =-.121910E-14
O11, 60 atoms: 1 F= -.76005080E+03 E0= -.76005080E+03  d E =-.237782E-12
O12, 60 atoms: 1 F= -.76003858E+03 E0= -.76003858E+03  d E =-.161949E-13
F1-1250, 60 atoms: 1 F= -.76003528E+03 E0= -.76003528E+03  d E =-.466262E-20
F1-2576, 60 atoms: 1 F= -.76000639E+03 E0= -.76000639E+03  d E =-.114372E-13
F1-SQS, 60 atoms: 1 F= -.76000185E+03 E0= -.76000185E+03  d E =-.239059-121

Orderings in DFT, in meV per atom from the lowest. Those without an earlier name are named O with their rank
| Ordering | Atoms | Space group | Volume (Å³/atom) | Gap in r²SCAN+rVV10 (eV) | DFT | Predicted with it left out |
| --- | --- | --- | --- | --- | --- | --- |
| F1-1 | 60 | P1 | 15.49 | 5.132 | 0.00 | 0.36 |
| O2 | 60 | P1 | 15.44 | 5.145 | 0.31 | 0.32 |
| O3 | 60 | P1 | 15.50 | 5.146 | 0.44 | 0.81 |
| O4 | 60 | P1 | 15.51 | 4.989 | 0.52 | 0.51 |
| O5 | 60 | P1 | 15.49 | 5.144 | 0.72 | 0.85 |
| O6 | 60 | P1 | 15.48 | 5.184 | 0.73 | 0.51 |
| O7 | 60 | P1 | 15.49 | 5.067 | 0.78 | 0.57 |
| F1-287 | 60 | P1 | 15.49 | 5.205 | 0.81 | 0.82 |
| O9 | 60 | P1 | 15.49 | 5.248 | 0.86 | 0.90 |
| O10 | 60 | P1 | 15.49 | 5.162 | 0.88 | 0.54 |
| O11 | 60 | P1 | 15.49 | 5.287 | 0.92 | 0.77 |
| O12 | 60 | P1 | 15.51 | 5.224 | 1.12 | 1.08 |
| F1-1250 | 60 | P1 | 15.50 | 5.350 | 1.18 | 1.15 |
| F1-2576 | 60 | P1 | 15.51 | 5.293 | 1.66 | 1.86 |
| F1-SQS | 60 | P1 | 15.52 | 5.293 | 1.73 | 1.56 |

## The lowest new orderings as DFT relaxed them

O2: a 7.454, b 10.520, c 12.678, α 101.8, β 106.4, γ 93.4
Rb 0.674 0.391 0.594
K 0.763 0.991 0.087
Tl 0.674 0.946 0.405
K 0.570 0.342 0.912
P 0.605 0.278 0.175
P 0.946 0.118 0.684
P 0.733 0.052 0.828
P 0.391 0.213 0.319
O 0.248 0.107 0.214
O 0.758 0.108 0.722
O 0.089 0.226 0.787
O 0.578 0.224 0.280
O 0.468 0.941 0.172
O 0.376 0.339 0.691
O 0.874 0.394 0.835
O 0.958 0.997 0.306
O 0.447 0.222 0.071
O 0.895 0.170 0.580
O 0.896 0.105 0.931
O 0.444 0.159 0.422
Tl 0.991 0.727 0.590
K 0.104 0.317 0.093
Tl 0.004 0.278 0.408
Rb 0.903 0.677 0.911
P 0.931 0.609 0.174
P 0.278 0.458 0.689
P 0.069 0.378 0.832
P 0.716 0.541 0.316
O 0.582 0.431 0.211
O 0.092 0.442 0.729
O 0.415 0.572 0.792
O 0.906 0.559 0.282
O 0.803 0.262 0.176
O 0.700 0.669 0.679
O 0.194 0.743 0.820
O 0.304 0.336 0.322
O 0.768 0.554 0.072
O 0.219 0.507 0.584
O 0.233 0.427 0.934
O 0.767 0.490 0.420
Rb 0.332 0.060 0.590
Tl 0.429 0.659 0.090
Rb 0.330 0.612 0.415
K 0.238 0.014 0.908
P 0.270 0.955 0.171
P 0.612 0.792 0.681
P 0.392 0.726 0.823
P 0.053 0.876 0.310
O 0.916 0.764 0.207
O 0.422 0.777 0.717
O 0.751 0.898 0.788
O 0.241 0.891 0.272
O 0.126 0.587 0.172
O 0.035 0.995 0.685
O 0.538 0.071 0.830
O 0.621 0.662 0.314
O 0.111 0.905 0.066
O 0.561 0.846 0.579
O 0.550 0.785 0.927
O 0.108 0.829 0.416
Energy 0.31 meV per atom.

O3: a 6.265, b 11.918, c 12.551, α 89.8, β 89.7, γ 97.0
Rb 0.278 0.590 0.715
Rb 0.768 0.086 0.784
Rb 0.727 0.410 0.954
Tl 0.226 0.911 0.886
P 0.321 0.177 0.663
P 0.826 0.685 0.828
P 0.673 0.819 0.999
P 0.181 0.317 0.833
O 0.147 0.214 0.918
O 0.648 0.719 0.912
O 0.849 0.790 0.744
O 0.354 0.277 0.750
O 0.529 0.171 0.957
O 0.039 0.690 0.881
O 0.465 0.826 0.707
O 0.969 0.319 0.782
O 0.217 0.070 0.712
O 0.729 0.579 0.777
O 0.776 0.927 0.951
O 0.290 0.421 0.885
Rb 0.284 0.594 0.380
K 0.783 0.094 0.451
Tl 0.728 0.408 0.613
K 0.221 0.909 0.549
P 0.325 0.175 0.338
P 0.833 0.682 0.495
P 0.679 0.825 0.657
P 0.180 0.322 0.499
O 0.146 0.219 0.583
O 0.654 0.716 0.578
O 0.862 0.789 0.413
O 0.355 0.283 0.417
O 0.534 0.179 0.609
O 0.044 0.684 0.548
O 0.477 0.834 0.390
O 0.968 0.323 0.445
O 0.218 0.074 0.396
O 0.735 0.578 0.439
O 0.789 0.926 0.602
O 0.286 0.426 0.551
Tl 0.269 0.589 0.054
K 0.773 0.091 0.121
K 0.717 0.405 0.288
Tl 0.223 0.911 0.221
P 0.313 0.176 0.006
P 0.811 0.679 0.169
P 0.686 0.830 0.334
P 0.173 0.317 0.174
O 0.150 0.210 0.255
O 0.645 0.725 0.252
O 0.845 0.779 0.081
O 0.341 0.282 0.086
O 0.538 0.173 0.286
O 0.026 0.677 0.219
O 0.457 0.814 0.051
O 0.956 0.318 0.127
O 0.196 0.075 0.060
O 0.697 0.574 0.123
O 0.793 0.933 0.279
O 0.283 0.420 0.227
Energy 0.44 meV per atom.

## Every temperature

Canonical Monte Carlo (mchammer), cooling 16 boxes of 12×6×6 cells with 1728 shared sites, for about 41 kept sweeps at each temperature. Energies are from the lowest ordering in DFT, and ± is the standard error over the boxes. Vibrations are left out. The random limit has 1.21 meV per atom (its height over that ordering's fitted energy varies by ± 0.15 over refits), and an entropy of 0.2197 k per atom, from which the rest is integrated. Its error grows on cooling, and can take it below zero
| T (K) | Energy (meV/atom) | Heat capacity (k per shared site) | Entropy (k/atom) | Free energy (meV/atom) |
| --- | --- | --- | --- | --- |
| 40000 | 1.18 ± 0.00 | 0.000 ± 0.000 | 0.2197 | −756.17 |
| 16000 | 1.17 ± 0.00 | 0.000 ± 0.000 | 0.2197 | −301.76 |
| 9000 | 1.17 ± 0.00 | 0.000 ± 0.000 | 0.2197 | −169.23 |
| 6000 | 1.17 ± 0.00 | 0.000 ± 0.000 | 0.2197 | −112.43 |
| 4000 | 1.16 ± 0.00 | 0.000 ± 0.000 | 0.2197 | −74.56 |
| 3000 | 1.15 ± 0.00 | 0.001 ± 0.000 | 0.2196 | −55.64 |
| 2400 | 1.14 ± 0.00 | 0.001 ± 0.000 | 0.2196 | −44.28 |
| 2000 | 1.13 ± 0.00 | 0.001 ± 0.000 | 0.2196 | −36.71 |
| 1700 | 1.12 ± 0.00 | 0.002 ± 0.000 | 0.2195 | −31.03 |
| 1450 | 1.11 ± 0.00 | 0.003 ± 0.000 | 0.2194 | −26.31 |
| 1200 | 1.10 ± 0.00 | 0.004 ± 0.000 | 0.2193 | −21.58 |
| 1050 | 1.08 ± 0.00 | 0.005 ± 0.000 | 0.2192 | −18.75 |
| 900 | 1.07 ± 0.00 | 0.008 ± 0.000 | 0.2190 | −15.91 |
| 780 | 1.05 ± 0.00 | 0.009 ± 0.000 | 0.2187 | −13.65 |
| 680 | 1.03 ± 0.00 | 0.013 ± 0.001 | 0.2184 | −11.77 |
| 600 | 1.01 ± 0.00 | 0.017 ± 0.001 | 0.2180 | −10.26 |
| 520 | 0.98 ± 0.00 | 0.023 ± 0.001 | 0.2175 | −8.76 |
| 450 | 0.95 ± 0.00 | 0.030 ± 0.001 | 0.2167 | −7.45 |
| 390 | 0.92 ± 0.00 | 0.041 ± 0.002 | 0.2158 | −6.33 |
| 340 | 0.87 ± 0.00 | 0.056 ± 0.003 | 0.2144 | −5.41 |
| 300 | 0.83 ± 0.00 | 0.068 ± 0.003 | 0.2128 | −4.67 |
| 260 | 0.78 ± 0.00 | 0.081 ± 0.004 | 0.2106 | −3.94 |
| 225 | 0.71 ± 0.00 | 0.128 ± 0.007 | 0.2075 | −3.31 |
| 195 | 0.64 ± 0.00 | 0.165 ± 0.011 | 0.2032 | −2.78 |
| 170 | 0.55 ± 0.00 | 0.228 ± 0.013 | 0.1975 | −2.35 |
| 145 | 0.42 ± 0.00 | 0.336 ± 0.025 | 0.1879 | −1.93 |
| 125 | 0.23 ± 0.01 | 0.600 ± 0.044 | 0.1717 | −1.62 |
| 119 | 0.09 ± 0.01 | 1.092 ± 0.148 | 0.1581 | −1.53 |
| 115 | −0.02 ± 0.01 | 0.978 ± 0.079 | 0.1471 | −1.48 |
| 110 | −0.13 ± 0.01 | 0.950 ± 0.062 | 0.1365 | −1.42 |
| 105 | −0.22 ± 0.00 | 0.900 ± 0.075 | 0.1265 | −1.36 |
| 101 | −0.29 ± 0.00 | 0.818 ± 0.061 | 0.1188 | −1.32 |
| 96 | −0.36 ± 0.00 | 0.754 ± 0.047 | 0.1106 | −1.27 |
| 92 | −0.42 ± 0.00 | 0.721 ± 0.052 | 0.1034 | −1.24 |
| 90 | −0.44 ± 0.00 | 0.650 ± 0.019 | 0.1004 | −1.22 |
| 87 | −0.48 ± 0.00 | 0.631 ± 0.053 | 0.0952 | −1.19 |
| 83 | −0.52 ± 0.00 | 0.496 ± 0.034 | 0.0895 | −1.16 |
| 78 | −0.57 ± 0.00 | 0.443 ± 0.032 | 0.0821 | −1.12 |
| 75 | −0.60 ± 0.00 | 0.546 ± 0.051 | 0.0784 | −1.10 |
| 73 | −0.61 ± 0.00 | 0.402 ± 0.026 | 0.0762 | −1.09 |
| 62 | −0.69 ± 0.00 | 0.261 ± 0.022 | 0.0616 | −1.02 |
| 50 | −0.76 ± 0.00 | 0.213 ± 0.021 | 0.0482 | −0.97 |
| 40 | −0.80 ± 0.00 | 0.161 ± 0.020 | 0.0375 | −0.93 |

Order of K/Rb/Tl in those boxes. α is the Warren–Cowley parameter of a shell, with its number of neighbours: negative where unlike neighbours are commoner than by chance. The strongest wave's share of the occupations' variance, and the correlation beyond a quarter of the box along each axis (a root mean square), are near 0 without long-range order
| T (K) | α at 3.93 Å (1) | α at 4.09 Å (1) | α at 4.18 Å (2) | α at 4.36 Å (2) | α at 4.81 Å (1) | Strongest wave | Far along a | Far along b | Far along c |
| --- | --- | --- | --- | --- | --- | --- | --- | --- | --- |
| 40000 | 0.001 | −0.002 | 0.000 | 0.001 | 0.003 | 0.010 | 0.02 | 0.02 | 0.02 |
| 16000 | 0.004 | 0.002 | 0.000 | 0.000 | −0.004 | 0.010 | 0.02 | 0.02 | 0.02 |
| 9000 | 0.001 | −0.001 | 0.000 | −0.002 | −0.002 | 0.010 | 0.02 | 0.02 | 0.02 |
| 6000 | −0.001 | 0.006 | −0.001 | −0.004 | −0.001 | 0.011 | 0.02 | 0.02 | 0.02 |
| 4000 | −0.002 | 0.013 | 0.002 | −0.002 | −0.001 | 0.010 | 0.02 | 0.02 | 0.02 |
| 3000 | −0.002 | 0.011 | −0.001 | −0.002 | −0.003 | 0.011 | 0.02 | 0.02 | 0.02 |
| 2400 | −0.002 | 0.012 | 0.002 | −0.003 | −0.003 | 0.011 | 0.02 | 0.02 | 0.02 |
| 2000 | −0.001 | 0.015 | −0.001 | −0.004 | −0.006 | 0.010 | 0.02 | 0.02 | 0.02 |
| 1700 | −0.004 | 0.016 | 0.000 | 0.000 | −0.003 | 0.010 | 0.02 | 0.02 | 0.02 |
| 1450 | −0.003 | 0.020 | 0.002 | −0.004 | −0.008 | 0.011 | 0.02 | 0.02 | 0.02 |
| 1200 | −0.009 | 0.026 | −0.001 | −0.004 | −0.006 | 0.010 | 0.02 | 0.02 | 0.02 |
| 1050 | −0.008 | 0.032 | 0.003 | −0.007 | −0.006 | 0.010 | 0.02 | 0.02 | 0.02 |
| 900 | −0.004 | 0.039 | 0.002 | −0.011 | −0.009 | 0.010 | 0.02 | 0.02 | 0.02 |
| 780 | −0.009 | 0.039 | 0.006 | −0.010 | −0.013 | 0.010 | 0.02 | 0.02 | 0.02 |
| 680 | −0.011 | 0.050 | 0.005 | −0.010 | −0.010 | 0.011 | 0.02 | 0.02 | 0.02 |
| 600 | −0.010 | 0.057 | 0.006 | −0.014 | −0.011 | 0.011 | 0.02 | 0.02 | 0.02 |
| 520 | −0.011 | 0.067 | 0.006 | −0.014 | −0.014 | 0.011 | 0.02 | 0.02 | 0.02 |
| 450 | −0.010 | 0.075 | 0.009 | −0.020 | −0.016 | 0.011 | 0.02 | 0.02 | 0.02 |
| 390 | −0.012 | 0.089 | 0.014 | −0.019 | −0.019 | 0.011 | 0.02 | 0.02 | 0.02 |
| 340 | −0.016 | 0.099 | 0.017 | −0.018 | −0.020 | 0.011 | 0.02 | 0.02 | 0.02 |
| 300 | −0.018 | 0.115 | 0.023 | −0.026 | −0.024 | 0.011 | 0.02 | 0.02 | 0.02 |
| 260 | −0.018 | 0.127 | 0.027 | −0.026 | −0.028 | 0.011 | 0.02 | 0.02 | 0.02 |
| 225 | −0.025 | 0.146 | 0.039 | −0.030 | −0.030 | 0.012 | 0.02 | 0.02 | 0.02 |
| 195 | −0.026 | 0.174 | 0.052 | −0.036 | −0.038 | 0.013 | 0.02 | 0.02 | 0.02 |
| 170 | −0.032 | 0.195 | 0.068 | −0.045 | −0.038 | 0.013 | 0.02 | 0.02 | 0.02 |
| 145 | −0.031 | 0.231 | 0.104 | −0.057 | −0.049 | 0.018 | 0.02 | 0.03 | 0.03 |
| 125 | −0.034 | 0.270 | 0.173 | −0.065 | −0.046 | 0.043 | 0.05 | 0.07 | 0.04 |
| 119 | −0.029 | 0.299 | 0.243 | −0.070 | −0.032 | 0.112 | 0.12 | 0.11 | 0.09 |
| 115 | −0.026 | 0.316 | 0.304 | −0.077 | −0.021 | 0.178 | 0.20 | 0.15 | 0.15 |
| 110 | −0.027 | 0.338 | 0.357 | −0.087 | −0.018 | 0.226 | 0.26 | 0.18 | 0.19 |
| 105 | −0.034 | 0.356 | 0.407 | −0.101 | −0.020 | 0.267 | 0.32 | 0.20 | 0.23 |
| 101 | −0.038 | 0.369 | 0.444 | −0.113 | −0.022 | 0.295 | 0.35 | 0.22 | 0.27 |
| 96 | −0.046 | 0.384 | 0.484 | −0.125 | −0.030 | 0.325 | 0.40 | 0.23 | 0.30 |
| 92 | −0.055 | 0.398 | 0.517 | −0.138 | −0.036 | 0.345 | 0.44 | 0.25 | 0.32 |
| 90 | −0.059 | 0.402 | 0.531 | −0.143 | −0.041 | 0.357 | 0.45 | 0.25 | 0.34 |
| 87 | −0.069 | 0.412 | 0.556 | −0.153 | −0.050 | 0.374 | 0.49 | 0.26 | 0.37 |
| 83 | −0.078 | 0.419 | 0.583 | −0.164 | −0.059 | 0.392 | 0.51 | 0.27 | 0.39 |
| 78 | −0.095 | 0.433 | 0.618 | −0.181 | −0.076 | 0.412 | 0.56 | 0.28 | 0.42 |
| 75 | −0.104 | 0.439 | 0.634 | −0.188 | −0.085 | 0.417 | 0.57 | 0.28 | 0.43 |
| 73 | −0.109 | 0.444 | 0.643 | −0.193 | −0.091 | 0.423 | 0.58 | 0.28 | 0.43 |
| 62 | −0.147 | 0.468 | 0.711 | −0.219 | −0.133 | 0.451 | 0.64 | 0.30 | 0.48 |
| 50 | −0.184 | 0.487 | 0.767 | −0.239 | −0.173 | 0.474 | 0.70 | 0.31 | 0.52 |
| 40 | −0.213 | 0.493 | 0.810 | −0.245 | −0.204 | 0.491 | 0.75 | 0.32 | 0.55 |

The three sizes side by side, as 6×4×2 / 12×6×3 / 12×6×6 cells, with about 1254 / 137 / 41 kept sweeps at each temperature. A larger box whose energy stays above a smaller one's may have fallen out of equilibrium, and its entropy is then too high
| T (K) | Energy (meV/atom) | Heat capacity (k per shared site) | Strongest wave of K/Rb/Tl |
| --- | --- | --- | --- |
| 40000 | 1.18 / 1.18 / 1.18 | 0.00 / 0.00 / 0.00 | 0.07 / 0.02 / 0.01 |
| 16000 | 1.18 / 1.18 / 1.17 | 0.00 / 0.00 / 0.00 | 0.07 / 0.02 / 0.01 |
| 9000 | 1.17 / 1.17 / 1.17 | 0.00 / 0.00 / 0.00 | 0.07 / 0.02 / 0.01 |
| 6000 | 1.17 / 1.17 / 1.17 | 0.00 / 0.00 / 0.00 | 0.07 / 0.02 / 0.01 |
| 4000 | 1.16 / 1.16 / 1.16 | 0.00 / 0.00 / 0.00 | 0.07 / 0.02 / 0.01 |
| 3000 | 1.15 / 1.15 / 1.15 | 0.00 / 0.00 / 0.00 | 0.07 / 0.02 / 0.01 |
| 2400 | 1.14 / 1.14 / 1.14 | 0.00 / 0.00 / 0.00 | 0.07 / 0.02 / 0.01 |
| 2000 | 1.13 / 1.13 / 1.13 | 0.00 / 0.00 / 0.00 | 0.07 / 0.02 / 0.01 |
| 1700 | 1.12 / 1.12 / 1.12 | 0.00 / 0.00 / 0.00 | 0.07 / 0.02 / 0.01 |
| 1450 | 1.11 / 1.11 / 1.11 | 0.00 / 0.00 / 0.00 | 0.07 / 0.02 / 0.01 |
| 1200 | 1.10 / 1.10 / 1.10 | 0.00 / 0.00 / 0.00 | 0.07 / 0.02 / 0.01 |
| 1050 | 1.09 / 1.08 / 1.08 | 0.01 / 0.01 / 0.00 | 0.07 / 0.02 / 0.01 |
| 900 | 1.07 / 1.07 / 1.07 | 0.01 / 0.01 / 0.01 | 0.07 / 0.02 / 0.01 |
| 780 | 1.05 / 1.05 / 1.05 | 0.01 / 0.01 / 0.01 | 0.07 / 0.02 / 0.01 |
| 680 | 1.03 / 1.03 / 1.03 | 0.01 / 0.01 / 0.01 | 0.07 / 0.02 / 0.01 |
| 600 | 1.01 / 1.01 / 1.01 | 0.02 / 0.02 / 0.02 | 0.08 / 0.02 / 0.01 |
| 520 | 0.98 / 0.98 / 0.98 | 0.02 / 0.02 / 0.02 | 0.07 / 0.02 / 0.01 |
| 450 | 0.95 / 0.95 / 0.95 | 0.03 / 0.03 / 0.03 | 0.07 / 0.02 / 0.01 |
| 390 | 0.91 / 0.92 / 0.92 | 0.04 / 0.04 / 0.04 | 0.08 / 0.02 / 0.01 |
| 340 | 0.87 / 0.87 / 0.87 | 0.06 / 0.06 / 0.06 | 0.08 / 0.02 / 0.01 |
| 300 | 0.83 / 0.83 / 0.83 | 0.07 / 0.07 / 0.07 | 0.08 / 0.02 / 0.01 |
| 260 | 0.77 / 0.77 / 0.78 | 0.09 / 0.09 / 0.08 | 0.08 / 0.02 / 0.01 |
| 225 | 0.71 / 0.71 / 0.71 | 0.13 / 0.12 / 0.13 | 0.08 / 0.02 / 0.01 |
| 195 | 0.63 / 0.63 / 0.64 | 0.17 / 0.16 / 0.17 | 0.08 / 0.02 / 0.01 |
| 170 | 0.54 / 0.54 / 0.55 | 0.24 / 0.24 / 0.23 | 0.09 / 0.02 / 0.01 |
| 145 | 0.42 / 0.41 / 0.42 | 0.34 / 0.39 / 0.34 | 0.09 / 0.03 / 0.02 |
| 125 | 0.27 / 0.19 / 0.23 | 0.50 / 0.95 / 0.60 | 0.11 / 0.09 / 0.04 |
| 119 | 0.22 / 0.07 / 0.09 | 0.57 / 1.28 / 1.09 | 0.12 / 0.14 / 0.11 |
| 115 | 0.18 / −0.02 / −0.02 | 0.65 / 1.23 / 0.98 | 0.13 / 0.18 / 0.18 |
| 110 | 0.12 / −0.14 / −0.13 | 0.71 / 1.04 / 0.95 | 0.14 / 0.24 / 0.23 |
| 105 | 0.06 / −0.22 / −0.22 | 0.83 / 0.90 / 0.90 | 0.15 / 0.28 / 0.27 |
| 101 | 0.00 / −0.29 / −0.29 | 0.82 / 0.81 / 0.82 | 0.17 / 0.31 / 0.29 |
| 96 | −0.07 / −0.37 / −0.36 | 0.86 / 0.77 / 0.75 | 0.19 / 0.34 / 0.33 |
| 92 | −0.14 / −0.42 / −0.42 | 0.83 / 0.72 / 0.72 | 0.20 / 0.36 / 0.34 |
| 90 | −0.16 / −0.44 / −0.44 | 0.79 / 0.78 / 0.65 | 0.21 / 0.37 / 0.36 |
| 87 | −0.20 / −0.48 / −0.48 | 0.89 / 0.60 / 0.63 | 0.24 / 0.38 / 0.37 |
| 83 | −0.25 / −0.52 / −0.52 | 0.78 / 0.55 / 0.50 | 0.24 / 0.40 / 0.39 |
| 78 | −0.32 / −0.57 / −0.57 | 0.85 / 0.53 / 0.44 | 0.29 / 0.42 / 0.41 |
| 75 | −0.38 / −0.60 / −0.60 | 0.78 / 0.51 / 0.55 | 0.34 / 0.43 / 0.42 |
| 73 | −0.39 / −0.62 / −0.61 | 0.76 / 0.45 / 0.40 | 0.34 / 0.43 / 0.42 |
| 62 | −0.50 / −0.71 / −0.69 | 0.40 / 0.38 / 0.26 | 0.43 / 0.47 / 0.45 |
| 50 | −0.58 / −0.78 / −0.76 | 0.21 / 0.18 / 0.21 | 0.49 / 0.48 / 0.47 |
| 40 | −0.62 / −0.82 / −0.80 | 0.12 / 0.18 / 0.16 | 0.50 / 0.50 / 0.49 |
